# Carrier masses: RbCu2BO3, polymorph S1

The nominal charges in RbCu2BO3 are Rb +1, Cu +1, B +3 and O -2.

Band edges (VASP, r²SCAN without spin–orbit coupling; interpolated by BoltzTraP2)
| State | Share that it stands for at 300 K | k-points | Valence top (eV) | Conduction bottom (eV) | Gap (eV) | Fit's miss at held-out points (meV) |
| --- | --- | --- | --- | --- | --- | --- |
| S1 | 1.00 | 165 | 1.648 | 3.714 | 2.066 | 1.7 |

Effective masses at 300 K and a net doping of 10¹⁷ per cm³, in mₑ (BoltzTraP2; the conductivity mass is the harmonic mean of three perpendicular axes; k and [u v w], a lattice direction within 8°, refer to the cell that was run, which may be oblique and unlike the conventional one, and directions in round brackets are Cartesian in its frame; ± is the largest change with a tenth of the k-points left out)
| State | Carriers | Edge's character in the run that relaxed the cell | Edge at k | Valleys there, with spin | Band's width (eV) | Conductivity mass | Lightest | Heaviest | Density-of-states mass |
| --- | --- | --- | --- | --- | --- | --- | --- | --- | --- |
| S1 | holes | Cu d 69%, O p 17%, Cu s 13% | (0.5, 0.5, 0) | 2 | 0.49 | 1.54 ± 0.01 | 0.77 along [−1 1 0] | over 30 along [1 1 0] | 2.9 |
| S1 | electrons | Cu d 60%, O s 13% | (0, 0, 0) | 2 | 0.95 | 1.13 ± 0.01 | 0.69 along [0 0 1] | 3.0 along [1 1 0] | 1.4 |

The undoped crystal, with the gap for atoms at rest widened by 2.46 eV, as the dielectric-dependent hybrid of r²SCAN widens it
| State | T (K) | Gap (eV) | N_c (per cm³) | N_v (per cm³) | Carriers of each kind (per cm³) |
| --- | --- | --- | --- | --- | --- |
| S1 | 300 | 4.52 | 4.1×10¹⁹ | 1.2×10²⁰ | 7.0×10⁻¹⁹ |
| S1 | 600 | 4.52 | 1.1×10²⁰ | 3.6×10²⁰ | 20 |
| S1 | 900 | 4.52 | 2.1×10²⁰ | 6.5×10²⁰ | 7.9×10⁷ |

The doped crystal at 300 K with one time between collisions (none for a conductivity mass over 3, and no Hall factor across an axis with such a mass)
| State | Carriers | Hall factor at 10¹⁷, for a field along the lightest, middle and heaviest axes |
| --- | --- | --- |
| S1 | holes | none, none, 1.00 |
| S1 | electrons | none, none, 1.00 |

No mobility from the Boltzmann equation
For holes and electrons: It would need the static permittivity and the elastic constants of this cell from DFT.

Wall time and hardware
VASP, r²SCAN, the density and the bands at 165 k-points, with their fit; 28 atoms; 943 s on 60 CPUs (Intel Xeon)
BoltzTraP2, four fits of the bands with their transport sums; 28 atoms; 12 s on 4 CPUs (Intel Xeon)
BoltzTraP2, one fit with the sums for the Hall factor; 28 atoms; 7 s on 16 CPUs (AMD EPYC)
